# Phonons of F2-1 in DFT: BaSrMo3PbO9

Calculated with VASP (r²SCAN+rVV10) and phonopy.

## The displacements

| Run | Atom | Displacement (Å) | Energy above the undisplaced cell (meV) | Restoring force over displacement (eV/Å²) | Electronic steps |
| --- | --- | --- | --- | --- | --- |
| 1 | O 1 | −0.0140 −0.0022 0.0141 | 2.31 | 7.177 | 15 |
| 2 | O 1 | −0.0141 0.0142 −0.0000 | 0.91 | 6.928 | 15 |
| 3 | O 1 | −0.0110 −0.0108 −0.0127 | 6.21 | 23.707 | 14 |
| 4 | O 4 | −0.0140 −0.0022 0.0141 | 4.40 | 19.978 | 15 |
| 5 | O 4 | −0.0141 0.0142 −0.0000 | 4.07 | 19.025 | 15 |
| 6 | O 4 | −0.0110 −0.0108 −0.0127 | 1.16 | 5.386 | 15 |
| 7 | O 7 | −0.0140 −0.0022 0.0141 | 2.94 | 18.354 | 15 |
| 8 | O 7 | −0.0141 0.0142 −0.0000 | 2.86 | 18.167 | 15 |
| 9 | O 7 | −0.0110 −0.0108 −0.0127 | 1.25 | 5.626 | 14 |
| 10 | O 10 | −0.0140 −0.0022 0.0141 | 0.86 | 6.241 | 16 |
| 11 | O 10 | −0.0141 0.0142 −0.0000 | 2.33 | 5.939 | 15 |
| 12 | O 10 | −0.0110 −0.0108 −0.0127 | 5.91 | 23.812 | 15 |
| 13 | O 13 | −0.0140 −0.0022 0.0141 | 3.04 | 13.170 | 15 |
| 14 | O 13 | −0.0141 0.0142 −0.0000 | 1.57 | 5.968 | 15 |
| 15 | O 13 | −0.0110 −0.0108 −0.0127 | 1.63 | 6.278 | 15 |
| 16 | O 16 | −0.0140 −0.0022 0.0141 | 1.59 | 6.412 | 15 |
| 17 | O 16 | −0.0141 0.0142 −0.0000 | 2.40 | 11.495 | 15 |
| 18 | O 16 | −0.0110 −0.0108 −0.0127 | 1.76 | 6.401 | 15 |
| 19 | O 19 | −0.0140 −0.0022 0.0141 | 1.65 | 7.408 | 15 |
| 20 | O 19 | −0.0141 0.0142 −0.0000 | 1.99 | 7.722 | 15 |
| 21 | O 19 | −0.0110 −0.0108 −0.0127 | 5.05 | 24.357 | 15 |
| 22 | O 22 | −0.0140 −0.0022 0.0141 | 4.28 | 19.051 | 15 |
| 23 | O 22 | −0.0141 0.0142 −0.0000 | 4.52 | 19.854 | 15 |
| 24 | O 22 | −0.0110 −0.0108 −0.0127 | 1.82 | 6.188 | 15 |
| 25 | O 31 | −0.0140 −0.0022 0.0141 | 2.14 | 10.207 | 15 |
| 26 | O 31 | −0.0141 0.0142 −0.0000 | 1.49 | 5.854 | 15 |
| 27 | O 31 | −0.0110 −0.0108 −0.0127 | 1.66 | 5.851 | 15 |
| 28 | O 52 | −0.0140 −0.0022 0.0141 | 1.51 | 5.595 | 15 |
| 29 | O 52 | −0.0141 0.0142 −0.0000 | 2.40 | 10.173 | 15 |
| 30 | O 52 | −0.0110 −0.0108 −0.0127 | 1.39 | 5.038 | 15 |
| 31 | Sr 55 | −0.0140 −0.0022 0.0141 | 1.52 | 5.403 | 15 |
| 32 | Sr 55 | −0.0141 0.0142 −0.0000 | 1.40 | 4.760 | 14 |
| 33 | Sr 55 | −0.0110 −0.0108 −0.0127 | 1.30 | 4.633 | 15 |
| 34 | Mo 61 | −0.0140 −0.0022 0.0141 | 6.41 | 25.747 | 15 |
| 35 | Mo 61 | −0.0141 0.0142 −0.0000 | 5.25 | 27.345 | 15 |
| 36 | Mo 61 | −0.0110 −0.0108 −0.0127 | 7.95 | 32.060 | 15 |
| 37 | Mo 64 | −0.0140 −0.0022 0.0141 | 2.70 | 27.493 | 15 |
| 38 | Mo 64 | −0.0141 0.0142 −0.0000 | 8.98 | 26.252 | 15 |
| 39 | Mo 64 | −0.0110 −0.0108 −0.0127 | 6.15 | 30.803 | 15 |
| 40 | Mo 67 | −0.0140 −0.0022 0.0141 | 6.53 | 28.841 | 15 |
| 41 | Mo 67 | −0.0141 0.0142 −0.0000 | 4.94 | 28.036 | 15 |
| 42 | Mo 67 | −0.0110 −0.0108 −0.0127 | 4.83 | 28.861 | 16 |
| 43 | Ba 79 | −0.0140 −0.0022 0.0141 | 1.77 | 7.555 | 15 |
| 44 | Ba 79 | −0.0141 0.0142 −0.0000 | 2.03 | 7.870 | 15 |
| 45 | Ba 79 | −0.0110 −0.0108 −0.0127 | 1.66 | 6.565 | 15 |
| 46 | Pb 85 | −0.0140 −0.0022 0.0141 | 1.68 | 6.414 | 15 |
| 47 | Pb 85 | −0.0141 0.0142 −0.0000 | 1.91 | 6.117 | 15 |
| 48 | Pb 85 | −0.0110 −0.0108 −0.0127 | 1.17 | 4.209 | 15 |
| 49 | O 1 | 0.0140 0.0022 −0.0141 | 1.29 | 7.053 | 15 |
| 50 | O 1 | 0.0141 −0.0142 0.0000 | 2.64 | 7.071 | 15 |
| 51 | O 1 | 0.0110 0.0108 0.0127 | 4.04 | 23.820 | 15 |
| 52 | O 4 | 0.0140 0.0022 −0.0141 | 4.12 | 18.602 | 15 |
| 53 | O 4 | 0.0141 −0.0142 0.0000 | 4.07 | 17.784 | 15 |
| 54 | O 4 | 0.0110 0.0108 0.0127 | 1.73 | 5.247 | 16 |
| 55 | O 7 | 0.0140 0.0022 −0.0141 | 5.41 | 19.609 | 15 |
| 56 | O 7 | 0.0141 −0.0142 0.0000 | 5.41 | 19.408 | 15 |
| 57 | O 7 | 0.0110 0.0108 0.0127 | 1.74 | 5.517 | 15 |
| 58 | O 10 | 0.0140 0.0022 −0.0141 | 2.41 | 6.359 | 14 |
| 59 | O 10 | 0.0141 −0.0142 0.0000 | 0.80 | 5.864 | 15 |
| 60 | O 10 | 0.0110 0.0108 0.0127 | 4.40 | 23.816 | 15 |
| 61 | O 16 | 0.0140 0.0022 −0.0141 | 1.78 | 6.452 | 15 |
| 62 | O 16 | 0.0141 −0.0142 0.0000 | 2.98 | 11.456 | 15 |
| 63 | O 16 | 0.0110 0.0108 0.0127 | 1.56 | 6.299 | 15 |
| 64 | O 19 | 0.0140 0.0022 −0.0141 | 2.10 | 7.283 | 15 |
| 65 | O 19 | 0.0141 −0.0142 0.0000 | 1.93 | 7.841 | 15 |
| 66 | O 19 | 0.0110 0.0108 0.0127 | 5.48 | 24.527 | 15 |
| 67 | O 22 | 0.0140 0.0022 −0.0141 | 3.84 | 17.820 | 15 |
| 68 | O 22 | 0.0141 −0.0142 0.0000 | 3.90 | 18.472 | 15 |
| 69 | O 22 | 0.0110 0.0108 0.0127 | 1.45 | 6.280 | 15 |
| 70 | O 31 | 0.0140 0.0022 −0.0141 | 2.74 | 10.263 | 15 |
| 71 | O 31 | 0.0141 −0.0142 0.0000 | 1.65 | 5.916 | 15 |
| 72 | O 31 | 0.0110 0.0108 0.0127 | 1.44 | 5.879 | 15 |
| 73 | Sr 55 | 0.0140 0.0022 −0.0141 | 1.44 | 5.476 | 15 |
| 74 | Sr 55 | 0.0141 −0.0142 0.0000 | 1.29 | 4.739 | 15 |
| 75 | Sr 55 | 0.0110 0.0108 0.0127 | 1.34 | 4.723 | 15 |
| 76 | Mo 61 | 0.0140 0.0022 −0.0141 | 4.76 | 26.430 | 15 |
| 77 | Mo 61 | 0.0141 −0.0142 0.0000 | 6.34 | 26.712 | 15 |
| 78 | Mo 61 | 0.0110 0.0108 0.0127 | 5.70 | 32.344 | 15 |
| 79 | Mo 64 | 0.0140 0.0022 −0.0141 | 8.88 | 26.860 | 15 |
| 80 | Mo 64 | 0.0141 −0.0142 0.0000 | 2.35 | 26.883 | 15 |
| 81 | Mo 64 | 0.0110 0.0108 0.0127 | 7.03 | 31.141 | 15 |
| 82 | Mo 67 | 0.0140 0.0022 −0.0141 | 5.80 | 29.133 | 15 |
| 83 | Mo 67 | 0.0141 −0.0142 0.0000 | 6.89 | 27.525 | 15 |
| 84 | Mo 67 | 0.0110 0.0108 0.0127 | 7.43 | 28.944 | 15 |
| 85 | Ba 79 | 0.0140 0.0022 −0.0141 | 2.04 | 7.533 | 15 |
| 86 | Ba 79 | 0.0141 −0.0142 0.0000 | 1.89 | 7.917 | 15 |
| 87 | Ba 79 | 0.0110 0.0108 0.0127 | 1.74 | 6.546 | 14 |
| 88 | Pb 85 | 0.0140 0.0022 −0.0141 | 1.62 | 6.099 | 15 |
| 89 | Pb 85 | 0.0141 −0.0142 0.0000 | 1.35 | 6.302 | 15 |
| 90 | Pb 85 | 0.0110 0.0108 0.0127 | 1.31 | 4.387 | 15 |
| 91 | O 13 | 0.0140 0.0022 −0.0141 | 3.02 | 13.214 | 15 |
| 92 | O 13 | 0.0141 −0.0142 0.0000 | 1.58 | 5.977 | 15 |
| 93 | O 13 | 0.0110 0.0108 0.0127 | 1.68 | 6.300 | 15 |
| 94 | O 52 | 0.0140 0.0022 −0.0141 | 1.51 | 5.605 | 15 |
| 95 | O 52 | 0.0141 −0.0142 0.0000 | 2.40 | 10.064 | 15 |
| 96 | O 52 | 0.0110 0.0108 0.0127 | 1.38 | 5.032 | 15 |

## The run that the report quotes

```
DAV:   9    -0.161956573938E+04   -0.10842E-02   -0.58475E-03 24568   0.313E-01    0.283E-01
DAV:  10    -0.161956489175E+04    0.84763E-03   -0.24532E-03 24184   0.217E-01    0.106E-01
DAV:  11    -0.161956507509E+04   -0.18334E-03   -0.76169E-04 24696   0.109E-01    0.925E-02
DAV:  12    -0.161956499310E+04    0.81993E-04   -0.29700E-04 23776   0.765E-02    0.451E-02
DAV:  13    -0.161956501405E+04   -0.20952E-04   -0.93792E-05 21928   0.337E-02    0.249E-02
DAV:  14    -0.161956501494E+04   -0.88997E-06   -0.36314E-05 13640   0.229E-02    0.152E-02
DAV:  15    -0.161956501524E+04   -0.29778E-06   -0.12860E-05 10752   0.166E-02
   1 F= -.16195650E+04 E0= -.16195218E+04  d E =-.863914E-01
```

```
  FREE ENERGIE OF THE ION-ELECTRON SYSTEM (eV)
  ---------------------------------------------------
  free  energy   TOTEN  =     -1619.56501524 eV

  energy  without entropy=    -1619.47862379  energy(sigma->0) =    -1619.52181952
 POSITION                                       TOTAL-FORCE (eV/Angst)
 -----------------------------------------------------------------------------------
    -12.86716     -1.56647      0.33706         0.008571      0.051980      0.007640
     -5.85431     -1.56371      0.33700         0.011287      0.052921     -0.003295
     -6.20772      5.86030      0.33356         0.014448      0.053421      0.005538
    -10.48230     -2.24215      1.69483        -0.011726     -0.003769     -0.005145
    -10.83571      5.18186      1.69139        -0.008449     -0.001759     -0.009815
    -10.20779     -1.07646     -5.68760        -0.010163      0.004635     -0.006409
     -8.24528     -3.24652      0.55773        -0.043360      0.015020      0.010857
     -8.59869      4.17749      0.55429        -0.038607      0.013772      0.014337
    -15.25814     -3.24929      0.55780        -0.045841      0.013952      0.012266
    -12.81174     -3.70310      2.17647         0.011993     -0.018864      0.046591
    -13.16515      3.72091      2.17303         0.012934     -0.022406      0.049498
    -12.53723     -2.53741     -5.20596         0.029006     -0.018725      0.040825
    -17.53213     -0.00691      0.00017         0.000407     -0.000939     -0.000454
    -10.51928     -0.00415      0.00010         0.018979     -0.004368     -0.012618
     -3.50643     -0.00138      0.00003        -0.001250      0.001703      0.000395
     -8.51794      6.28475     -1.31122        -0.004899      0.008782      0.002702
    -15.17738     -1.14202     -1.30771        -0.007937      0.006185      0.002581
     -8.16453     -1.13926     -1.30778         0.026586      0.020626     -0.038111
    -10.35187      1.60909     -4.59355        -0.017036     -0.029265     -0.027337
    -10.62637      0.44340      2.78888        -0.012805     -0.013005      0.006984
     -9.99846     -5.81492     -4.59011        -0.007185     -0.008790      0.002573
     -8.04553      1.02940     -3.11526         0.176919     -0.022775     -0.139299
     -8.32003     -0.13629      4.26717         0.011808      0.002161      0.005446
    -15.05838      1.02664     -3.11519         0.007890      0.000702      0.002103
    -12.99303     -1.03770      3.11547        -0.022917      0.002437      0.006575
     -5.98018     -1.03493      3.11540        -0.007527     -0.000438     -0.002212
    -12.71852      0.12799     -4.26696        -0.008628     -0.008115     -0.006524
    -10.68669     -1.61739      4.59375         0.005002      0.008976     -0.004923
    -11.04010      5.80662      4.59031         0.006007      0.007907     -0.003257
    -10.41218     -0.45170     -2.78868         0.037778     -0.007467     -0.051563
    -15.37431      2.08564      2.48885         0.009088     -0.000194     -0.001110
     -8.36145      2.08840      2.48879        -0.001965      0.000022      0.010519
     -7.73354     -4.16992     -4.89021        -0.005744      0.002833      0.009443
    -12.52062     -6.29305      1.31142         0.007237     -0.012208     -0.002089
    -12.87403      1.13096      1.30799        -0.001922     -0.006684      0.006071
     -5.86118      1.13373      1.30792         0.008591     -0.007887     -0.000912
     -8.22682      3.69480     -2.17626         0.008120      0.039078     -0.041026
     -8.50133      2.52911      5.20617        -0.012129      0.023179     -0.046999
     -7.87341     -3.72921     -2.17283        -0.012693      0.025984     -0.048778
    -12.79327      3.23823     -0.55752         0.034829     -0.008567     -0.011899
     -5.78042      3.24099     -0.55759         0.043374     -0.012437     -0.017440
    -12.43986     -4.18578     -0.55409         0.040711     -0.013135     -0.012385
    -10.55626      2.23386     -1.69463         0.093068     -0.051744     -0.033254
    -10.83076      1.06817      5.68780         0.003891      0.003960      0.011488
    -10.20285     -5.19015     -1.69119         0.006962      0.002788      0.010809
     -8.17139      1.55818     -0.33686         0.043218     -0.054910     -0.020869
    -14.83084     -5.86860     -0.33335        -0.010883     -0.052630      0.003635
    -15.18424      1.55541     -0.33679        -0.011878     -0.052115      0.003297
     -5.66425     -2.09393     -2.48865        -0.001727      0.000746     -0.007776
    -13.30502      4.16162      4.89041         0.006011      0.000129     -0.010726
    -12.67710     -2.09670     -2.48858         0.004359     -0.000118     -0.011946
     -3.19247     -3.13054     -3.68946         0.002661     -0.004297     -0.000410
    -10.83324      3.12501      3.68960        -0.002021      0.000119      0.003126
    -10.20532     -3.13331     -3.68939         0.000420      0.001974     -0.003183
    -10.77520      4.91786     -1.13600         0.003516     -0.008131     -0.002585
    -11.04971      3.75217      6.24643         0.001144      0.000197     -0.002715
    -10.42179     -2.50615     -1.13256         0.001281      0.027382      0.008230
    -10.26336     -4.92616      1.13620        -0.000007      0.000302      0.003603
    -10.61676      2.49785      1.13276         0.003738     -0.022674     -0.023462
     -9.98885     -3.76047     -6.24623        -0.000899     -0.001745      0.000409
    -11.68919     -2.52872      3.24497         0.028283      0.044948     -0.002487
    -12.04260      4.89529      3.24154         0.025520      0.051590     -0.008622
    -11.41468     -1.36303     -4.13746        -0.002871      0.047877      0.014325
     -6.84374     -2.79464     -0.78313         0.013743     -0.163051      0.111013
     -7.19715      4.62937     -0.78657        -0.003865     -0.160296      0.114375
    -13.85660     -2.79741     -0.78306        -0.002745     -0.155074      0.113857
     -9.30503      0.66005     -1.62568        -0.458772     -0.018679      0.355421
     -9.59350     -0.50787      5.77090        -0.034970      0.011783     -0.049646
    -16.33184      0.65505     -1.61147        -0.034217      0.015068     -0.047443
    -11.71956     -0.66611      1.61174         0.079543      0.001490     -0.009526
     -4.70671     -0.66335      1.61167         0.034442     -0.013997      0.046806
    -11.44506      0.49958     -5.77069         0.040790     -0.003013      0.035483
    -14.19481      2.78635      0.78333         0.006814      0.151644     -0.113415
     -7.18196      2.78911      0.78326        -0.020084      0.171917     -0.099174
    -13.84140     -4.63766      0.78677         0.007940      0.156850     -0.113987
     -9.34936      2.52042     -3.24477        -0.092415      0.065373     -0.014544
     -9.62387      1.35473      4.13766        -0.024467     -0.053029      0.006361
     -8.99596     -4.90359     -3.24133        -0.025772     -0.055273      0.008982
    -12.81178      0.52150     -1.48758         0.039320     -0.002575      0.014091
     -5.79893      0.52427     -1.48765         0.031453     -0.008022      0.017319
    -12.45837     -6.90251     -1.48414        -0.002865     -0.006134      0.003673
     -8.22677     -0.52980      1.48778        -0.019077      0.013533     -0.022001
     -8.58018      6.89421      1.48434         0.002024      0.004451     -0.004480
    -15.23963     -0.53256      1.48785         0.003773      0.008217     -0.019491
     -8.14635     -2.97398      3.73630         0.002239     -0.013070      0.001843
    -14.88470     -1.81105     -3.64606         0.003258     -0.009395      0.001037
     -7.87185     -1.80829     -3.64613         0.011572     -0.040860     -0.010971
    -12.89220      2.96568     -3.73610         0.002161      0.007634      0.003641
    -13.16671      1.79999      3.64633         0.002820      0.020004     -0.007615
     -6.15386      1.80276      3.64627        -0.005212      0.006372     -0.001835
 -----------------------------------------------------------------------------------
    total drift:                                0.000408      0.000347     -0.000620
```

## Frequencies at the wave vectors that the supercell holds, in THz

(−0.333, −0.333, −0.333): 0.86 1.42 1.48 1.86 2.10 2.25 2.55 2.73 2.83 2.97 3.03 3.15 3.24 3.41 3.56 3.68 3.79 3.92 4.00 4.10 4.22 4.63 4.72 4.74 4.95 5.01 5.07 5.40 5.69 5.87 6.14 6.39 6.45 6.57 7.32 7.56 7.64 7.86 7.99 8.20 8.30 8.42 8.58 8.77 8.99 9.11 9.28 9.43 9.61 9.86 10.05 10.20 10.26 10.47 10.56 10.72 10.76 10.99 11.18 11.50 11.77 11.95 12.02 12.16 12.38 12.49 12.59 12.79 13.00 13.08 13.20 13.37 13.70 13.89 14.03 14.35 14.58 15.35 17.66 18.10 18.62 18.74 18.84 19.45 19.73 20.14 20.46 20.59 20.93 21.32
